# Searches of neighbouring compositions: K2Rb2AgHgAs6S18

DFT here is VASP in r²SCAN+rVV10. “The potential” is a learned interatomic potential.

KRbHg2As2S6, as DFT relaxed it:
P-1; a 6.170, b 6.371, c 15.878, α 90.1, β 90.3, γ 97.8
K 2i 0.576 0.788 0.084
Rb 2i 0.073 0.283 0.417
Hg 2i 0.119 0.853 0.247
Hg 2i 0.616 0.353 0.247
As 2i 0.571 0.805 0.403
As 2i 0.066 0.304 0.090
S 2i 0.102 0.951 0.100
S 2i 0.604 0.453 0.394
S 2i 0.204 0.809 0.395
S 2i 0.696 0.310 0.099
S 2i 0.172 0.419 0.217
S 2i 0.675 0.919 0.277
K has 8 S at 3.21–3.83 Å; Rb has 8 S at 3.25–3.84 Å; Hg has 4 S at 2.42–2.88 Å; As has 3 S at 2.20–2.29 Å.

The relaxation of KRbHg2As2S6 on the coarser k-mesh, printed by the script:
step   energy/eV  volume/Å³  force/(eV/Å)  pressure/GPa  cycles
   1  -408.84711    610.273        0.2326         0.855      13
   2  -408.86217    622.548        0.2167         0.369      14
   3  -408.90946    619.211        0.0687         0.139      19
   4  -408.91897    617.808         0.045          0.02      19
   5  -408.92104    618.246        0.0244         0.021      16
   6  -408.69914    618.246        0.1624          0.18      13
   7  -408.68464    630.675        0.1596        -0.241      17
   8    -408.715    618.452        0.0143         0.087      20

VASP's OSZICAR for KRbHg2As2S6, on the final 4×4×2 k-mesh:
       N       E                     dE             d eps       ncg     rms          rms(c)
DAV:   1    -0.408878164351E+03   -0.40888E+03   -0.79517E+00  8400   0.145E+01    0.113E+01
DAV:   2    -0.408709461649E+03    0.16870E+00   -0.82922E-01 10760   0.676E+00    0.812E+00
DAV:   3    -0.408750617253E+03   -0.41156E-01   -0.64644E-01 10184   0.430E+00    0.388E+00
DAV:   4    -0.408710950783E+03    0.39666E-01   -0.20111E-01  9584   0.335E+00    0.246E+00
DAV:   5    -0.408714602507E+03   -0.36517E-02   -0.27993E-02 10536   0.623E-01    0.449E+00
DAV:   6    -0.408716806169E+03   -0.22037E-02   -0.20694E-02 10440   0.767E-01    0.317E+00
DAV:   7    -0.408715781821E+03    0.10243E-02   -0.34445E-03 10256   0.296E-01    0.228E+00
DAV:   8    -0.408715405231E+03    0.37659E-03   -0.95680E-04 11792   0.121E-01    0.173E+00
DAV:   9    -0.408715278759E+03    0.12647E-03   -0.15018E-04 10048   0.527E-02    0.149E+00
DAV:  10    -0.408715005763E+03    0.27300E-03   -0.52999E-04  9304   0.140E-01    0.579E-01
DAV:  11    -0.408715050675E+03   -0.44912E-04   -0.99384E-05  7920   0.549E-02    0.603E-01
DAV:  12    -0.408715004521E+03    0.46154E-04   -0.41352E-05  6904   0.527E-02    0.160E-01
DAV:  13    -0.408714995708E+03    0.88133E-05   -0.67713E-05  8216   0.311E-02    0.318E-02
DAV:  14    -0.408714996616E+03   -0.90756E-06   -0.46460E-06  3768   0.158E-02
   1 F= -.40871500E+03 E0= -.40871500E+03  d E =-.163399E-74

KAs3S5, as DFT relaxed it:
Cc; a 7.836, b 8.416, c 14.055, α 90.0, β 95.2, γ 90.0
K 4a 0.199 0.136 0.681
As 4a 0.432 0.789 0.410
As 4a 0.598 0.164 0.500
As 4a 0.740 0.868 0.265
S 4a 0.558 0.054 0.296
S 4a 0.580 0.278 0.649
S 4a 0.489 0.932 0.547
S 4a 0.874 0.077 0.506
S 4a 0.187 0.184 0.382
K has 7 S at 3.18–3.53 Å; As has 3 S at 2.19–2.33 Å.

The relaxation of KAs3S5 on the coarser k-mesh, printed by the script:
step   energy/eV  volume/Å³  force/(eV/Å)  pressure/GPa  cycles
   1  -188.42046    452.982        0.1394          0.81       9
   2  -188.42832    462.099        0.1435         0.425      11
   3  -188.43772    461.222        0.0299         0.051       9
   4  -188.43585    461.284        0.0657        -0.002      11
   5   -188.4385     461.53        0.0049         0.055      11

VASP's OSZICAR for KAs3S5, on the final 4×4×2 k-mesh:
       N       E                     dE             d eps       ncg     rms          rms(c)
DAV:   1    -0.188476200040E+03   -0.18848E+03   -0.48333E+00  4640   0.115E+01    0.239E+00
DAV:   2    -0.188442259208E+03    0.33941E-01   -0.32062E-01  6264   0.424E+00    0.197E+00
DAV:   3    -0.188440381491E+03    0.18777E-02   -0.78745E-02  5952   0.123E+00    0.113E+00
DAV:   4    -0.188441655288E+03   -0.12738E-02   -0.15536E-02  6056   0.536E-01    0.293E-01
DAV:   5    -0.188441460022E+03    0.19527E-03   -0.13146E-03  5640   0.209E-01    0.145E-01
DAV:   6    -0.188441403642E+03    0.56381E-04   -0.60086E-04  5912   0.965E-02    0.504E-02
DAV:   7    -0.188441391901E+03    0.11741E-04   -0.70440E-05  5352   0.441E-02    0.286E-02
DAV:   8    -0.188441389917E+03    0.19844E-05   -0.19567E-05  3924   0.193E-02
   1 F= -.18844139E+03 E0= -.18844139E+03  d E =-.338319E-17

RbAs3S5, as DFT relaxed it:
P1; a 5.731, b 8.312, c 10.373, α 99.3, β 94.4, γ 108.7
Rb 0.193 0.376 0.863
Rb 0.848 0.660 0.135
As 0.561 0.075 0.157
As 0.719 0.178 0.569
As 0.265 0.304 0.382
As 0.446 0.952 0.831
As 0.779 0.696 0.658
As 0.295 0.754 0.435
S 0.342 0.087 0.624
S 0.681 0.361 0.428
S 0.764 0.533 0.800
S 0.178 0.086 0.201
S 0.605 0.214 0.978
S 0.349 0.628 0.609
S 0.684 0.921 0.418
S 0.834 0.963 0.797
S 0.307 0.522 0.267
S 0.413 0.809 0.034
Rb has 8 S at 3.20–3.73 Å; As has 3 or 4 S at 2.15–2.69 Å.

The relaxation of RbAs3S5 on the coarser k-mesh, printed by the script:
step   energy/eV  volume/Å³  force/(eV/Å)  pressure/GPa  cycles
   1  -203.75647    444.821        0.1494         0.941      12
   2  -203.76796    453.775        0.1593         0.558      13
   3  -203.78863    454.452        0.0452         0.045      14
   4  -203.79003    455.124        0.0138         0.102      13
   5  -203.78965    456.955        0.0112         0.136      15
   6  -203.74528    474.937         0.072        -0.464      12
   7  -203.78788    459.427        0.0075        -0.084      13
   8  -203.78905    458.072        0.0049        -0.077      13
   9  -203.78945    457.462        0.0032         0.031      14

VASP's OSZICAR for RbAs3S5, on the final 4×3×3 k-mesh:
       N       E                     dE             d eps       ncg     rms          rms(c)
DAV:   1    -0.204325846123E+03   -0.20433E+03   -0.61677E+00  5280   0.136E+01    0.574E+00
DAV:   2    -0.203802030611E+03    0.52382E+00   -0.16419E+00  4708   0.603E+00    0.239E+00
DAV:   3    -0.203775443890E+03    0.26587E-01   -0.32931E-01  6184   0.214E+00    0.677E+00
DAV:   4    -0.203787060773E+03   -0.11617E-01   -0.10378E-01  5860   0.888E-01    0.947E+00
DAV:   5    -0.203777871630E+03    0.91891E-02   -0.39014E-02  6120   0.166E+00    0.134E+00
DAV:   6    -0.203774792206E+03    0.30794E-02   -0.31042E-02  5300   0.608E-01    0.200E+00
DAV:   7    -0.203769007981E+03    0.57842E-02   -0.72657E-03  5952   0.659E-01    0.936E-01
DAV:   8    -0.203767170004E+03    0.18380E-02   -0.46486E-03  5940   0.327E-01    0.380E-01
DAV:   9    -0.203766904089E+03    0.26591E-03   -0.45297E-04  6000   0.985E-02    0.355E-01
DAV:  10    -0.203766396009E+03    0.50808E-03   -0.49433E-04  5908   0.915E-02    0.294E-01
DAV:  11    -0.203766320040E+03    0.75969E-04   -0.97871E-05  5784   0.398E-02    0.120E-01
DAV:  12    -0.203766197150E+03    0.12289E-03   -0.24411E-04  5720   0.684E-02    0.466E-02
DAV:  13    -0.203766197197E+03   -0.47010E-07   -0.32832E-05  4104   0.220E-02
   1 F= -.20376620E+03 E0= -.20376620E+03  d E =-.165523E-29

Rb3AgHgAs2S8, as DFT relaxed it:
C2; a 10.123, b 8.033, c 10.304, α 90.0, β 101.5, γ 90.0
Rb 4c 0.199 0.486 0.224
Rb 2b 0.000 0.997 0.500
Ag 2b 0.000 0.509 0.500
Hg 2a 0.000 0.864 0.000
As 4c 0.256 0.496 0.749
S 4c 0.084 0.662 0.726
S 4c 0.053 0.121 0.213
S 4c 0.260 0.339 0.930
S 4c 0.223 0.335 0.575
Rb has 8 S at 3.26–3.78 Å; Ag has 4 S at 2.62–2.64 Å; Hg has 2 S at 2.40 Å; As has 4 S at 2.15–2.25 Å.

The relaxation of Rb3AgHgAs2S8 on the coarser k-mesh, printed by the script:
step   energy/eV  volume/Å³  force/(eV/Å)  pressure/GPa  cycles
   1  -215.73689    407.807        0.2295         0.753      17
   2  -215.72674    416.015        0.2279         0.394      13
   3  -215.76051    407.961         0.156         0.478      26
   4  -215.77017    409.862        0.0209         0.054      13
   5  -215.77001    409.817        0.0328         0.074      15
   6  -215.77052    410.476        0.0058         0.053      23

VASP's OSZICAR for Rb3AgHgAs2S8, on the final 4×4×3 k-mesh:
       N       E                     dE             d eps       ncg     rms          rms(c)
DAV:   1    -0.215976947599E+03   -0.21598E+03   -0.49811E+00  4624   0.236E+01    0.731E+00
DAV:   2    -0.215787794510E+03    0.18915E+00   -0.87130E-01  4808   0.118E+01    0.500E+00
DAV:   3    -0.215777544276E+03    0.10250E-01   -0.47428E-01  5192   0.655E+00    0.159E+00
DAV:   4    -0.215771772526E+03    0.57717E-02   -0.13566E-01  4664   0.412E+00    0.155E+00
DAV:   5    -0.215774080810E+03   -0.23083E-02   -0.34220E-02  5384   0.655E-01    0.291E+00
DAV:   6    -0.215773960822E+03    0.11999E-03   -0.54713E-03  5160   0.874E-01    0.133E+00
DAV:   7    -0.215783691839E+03   -0.97310E-02   -0.43546E-02  5016   0.232E+00    0.713E+00
DAV:   8    -0.215781639097E+03    0.20527E-02   -0.92608E-03  4648   0.523E-01    0.622E+00
DAV:   9    -0.215775331088E+03    0.63080E-02   -0.84341E-03  4800   0.101E+00    0.346E+00
DAV:  10    -0.215773449077E+03    0.18820E-02   -0.84637E-03  5296   0.733E-01    0.154E+00
DAV:  11    -0.215773407224E+03    0.41853E-04   -0.95239E-04  4776   0.143E-01    0.119E+00
DAV:  12    -0.215773123248E+03    0.28398E-03   -0.11723E-03  4816   0.375E-01    0.215E-01
DAV:  13    -0.215773164167E+03   -0.40918E-04   -0.24335E-04  4112   0.827E-02    0.161E-01
DAV:  14    -0.215773161863E+03    0.23039E-05   -0.84475E-05  4200   0.109E-01    0.137E-01
DAV:  15    -0.215773160552E+03    0.13108E-05   -0.21645E-05  3272   0.451E-02
   1 F= -.21577316E+03 E0= -.21577316E+03  d E =-.142927E-16

KAsS2, as DFT relaxed it:
Cc; a 7.481, b 10.119, c 12.079, α 90.0, β 108.0, γ 90.0
K 4a 0.508 0.278 0.737
K 4a 0.560 0.022 0.496
As 4a 0.498 0.656 0.829
As 4a 0.553 0.576 0.559
S 4a 0.769 0.015 0.791
S 4a 0.177 0.123 0.022
S 4a 0.712 0.722 0.500
S 4a 0.218 0.053 0.757
K has 7 S at 3.07–3.69 Å; As has 3 S at 2.16–2.33 Å.

The relaxation of KAsS2 on the coarser k-mesh, printed by the script:
step   energy/eV  volume/Å³  force/(eV/Å)  pressure/GPa  cycles
   1  -164.91868    465.694        0.1196        -0.681       9
   2  -164.96416    456.432        0.1231        -0.441      11
   3  -165.01573    444.163         0.067        -0.182      10
   4  -165.03025    433.333        0.0315          0.09      10
   5  -165.03094     434.77        0.0085         0.033      12

VASP's OSZICAR for KAsS2, on the final 4×4×2 k-mesh:
       N       E                     dE             d eps       ncg     rms          rms(c)
DAV:   1    -0.165067572670E+03   -0.16507E+03   -0.40503E+00  3160   0.109E+01    0.220E+00
DAV:   2    -0.165032548182E+03    0.35024E-01   -0.37279E-01  3952   0.499E+00    0.174E+00
DAV:   3    -0.165025799839E+03    0.67483E-02   -0.86485E-02  4104   0.142E+00    0.863E-01
DAV:   4    -0.165026752944E+03   -0.95310E-03   -0.16444E-02  3584   0.794E-01    0.405E-01
DAV:   5    -0.165026711712E+03    0.41231E-04   -0.30255E-03  4384   0.346E-01    0.108E-01
DAV:   6    -0.165026711018E+03    0.69441E-06   -0.52397E-04  3928   0.143E-01    0.561E-02
DAV:   7    -0.165026701541E+03    0.94776E-05   -0.11075E-04  3816   0.634E-02    0.231E-02
DAV:   8    -0.165026693703E+03    0.78379E-05   -0.20805E-05  2976   0.414E-02    0.118E-02
DAV:   9    -0.165026690650E+03    0.30524E-05   -0.81125E-06  2040   0.169E-02
   1 F= -.16502669E+03 E0= -.16502669E+03  d E =-.130762E-24

RbAsS2, as DFT relaxed it:
Cc; a 7.706, b 10.618, c 12.240, α 90.0, β 105.8, γ 90.0
Rb 4a 0.488 0.273 0.264
Rb 4a 0.438 0.021 0.502
As 4a 0.499 0.646 0.171
As 4a 0.445 0.577 0.438
S 4a 0.220 0.013 0.205
S 4a 0.833 0.114 0.984
S 4a 0.290 0.718 0.497
S 4a 0.786 0.048 0.248
Rb has 7 S at 3.20–3.95 Å; As has 3 S at 2.15–2.34 Å.

The relaxation of RbAsS2 on the coarser k-mesh, printed by the script:
step   energy/eV  volume/Å³  force/(eV/Å)  pressure/GPa  cycles
   1  -195.68098    514.126        0.1008        -0.622      13
   2  -195.72181    503.899        0.1053         -0.41      11
   3  -195.77041    490.461        0.0499        -0.189      13
   4  -195.78058    479.812        0.0238         0.082      14
   5  -195.78133    481.513         0.022         0.018      19
   6  -195.78144    481.736        0.0023         0.036      16

VASP's OSZICAR for RbAsS2, on the final 4×4×2 k-mesh:
       N       E                     dE             d eps       ncg     rms          rms(c)
DAV:   1    -0.195861400896E+03   -0.19586E+03   -0.44101E+00  2960   0.105E+01    0.600E+00
DAV:   2    -0.195783876431E+03    0.77524E-01   -0.33465E-01  3984   0.301E+00    0.319E+00
DAV:   3    -0.195778830546E+03    0.50459E-02   -0.15351E-01  4000   0.147E+00    0.393E+00
DAV:   4    -0.195786722082E+03   -0.78915E-02   -0.38607E-02  3864   0.656E-01    0.273E+00
DAV:   5    -0.195779175959E+03    0.75461E-02   -0.15296E-02  3856   0.808E-01    0.175E+00
DAV:   6    -0.195779663116E+03   -0.48716E-03   -0.89876E-03  3368   0.309E-01    0.241E-01
DAV:   7    -0.195779645498E+03    0.17618E-04   -0.75816E-04  4608   0.112E-01    0.539E-01
DAV:   8    -0.195779664130E+03   -0.18632E-04   -0.16861E-04  3400   0.446E-02    0.445E-01
DAV:   9    -0.195779661367E+03    0.27625E-05   -0.17233E-05  2624   0.223E-02
   1 F= -.19577966E+03 E0= -.19577966E+03  d E =-.618535E-12

Rb2AgAsS4, as DFT relaxed it:
P-1; a 6.715, b 6.963, c 10.872, α 71.9, β 72.8, γ 68.8
Rb 2i 0.255 0.732 0.898
Rb 2i 0.749 0.017 0.694
Ag 2i 0.616 0.597 0.584
As 2i 0.128 0.356 0.736
S 2i 0.256 0.224 0.914
S 2i 0.771 0.436 0.785
S 2i 0.213 0.644 0.619
S 2i 0.263 0.123 0.614
Rb has 7 or 8 S at 3.26–3.81 Å; Ag has 4 S at 2.46–2.90 Å; As has 4 S at 2.16–2.19 Å.

The relaxation of Rb2AgAsS4 on the coarser k-mesh, printed by the script:
step   energy/eV  volume/Å³  force/(eV/Å)  pressure/GPa  cycles
   1  -204.39392     458.25        0.1025        -0.661      11
   2  -204.42511    449.137         0.106        -0.319      19
   3  -204.45223    438.091         0.063         0.148      19
   4   -204.4547    439.404        0.0186         0.101      12
   5  -204.45534    440.725        0.0127         0.029      19

VASP's OSZICAR for Rb2AgAsS4, on the final 4×4×3 k-mesh:
       N       E                     dE             d eps       ncg     rms          rms(c)
DAV:   1    -0.204502762788E+03   -0.20450E+03   -0.39464E+00  6566   0.141E+01    0.703E+00
DAV:   2    -0.204454316918E+03    0.48446E-01   -0.44523E-01  8544   0.750E+00    0.217E+00
DAV:   3    -0.204459941686E+03   -0.56248E-02   -0.13313E-01  9055   0.188E+00    0.214E+00
DAV:   4    -0.204460497387E+03   -0.55570E-03   -0.18374E-02  9151   0.106E+00    0.225E+00
DAV:   5    -0.204461559172E+03   -0.10618E-02   -0.40955E-03  8342   0.744E-01    0.645E-01
DAV:   6    -0.204460735007E+03    0.82417E-03   -0.14313E-03  8550   0.519E-01    0.156E-01
DAV:   7    -0.204460684337E+03    0.50670E-04   -0.76714E-04  8560   0.147E-01    0.143E-01
DAV:   8    -0.204460693096E+03   -0.87595E-05   -0.54624E-05  6608   0.365E-02    0.119E-01
DAV:   9    -0.204460666482E+03    0.26614E-04   -0.89771E-06  4175   0.454E-02    0.742E-02
DAV:  10    -0.204460629790E+03    0.36692E-04   -0.13124E-04  7055   0.107E-01    0.412E-02
DAV:  11    -0.204460632721E+03   -0.29310E-05   -0.30186E-05  4390   0.237E-02
   1 F= -.20446063E+03 E0= -.20446063E+03  d E =-.323184E-20

The lowest states of the two searches for KRbHg2As2S6, in the potential:
group  atoms  Å³/atom  meV/atom
P-1       24    25.43       0.0
P-1       24    25.42       0.0
P-1       24    25.36       0.5
P-1       24    25.36       0.5
Pc        24    25.42       0.6
Pc        24    25.43       0.6
P21       24    25.43       0.6
P21       24    25.41       0.6
C2        24    25.36       1.1
C2        24    25.36       1.1
Cc        24    25.36       1.1
Cc        24    25.36       1.1

The lowest of them:
P-1; a 6.109, b 6.298, c 15.937, α 90.1, β 90.4, γ 95.5
K 2i 0.579 0.787 0.081
Rb 2i 0.080 0.284 0.421
Hg 2i 0.102 0.834 0.246
Hg 2i 0.598 0.336 0.248
As 2i 0.564 0.798 0.400
As 2i 0.059 0.295 0.093
S 2i 0.097 0.939 0.100
S 2i 0.602 0.444 0.394
S 2i 0.195 0.805 0.394
S 2i 0.689 0.307 0.100
S 2i 0.155 0.399 0.222
S 2i 0.658 0.903 0.273
K has 6 S at 3.18–3.32 Å; Rb has 7 S at 3.19–3.83 Å; Hg has 4 S at 2.42–2.82 Å; As has 3 S at 2.20–2.28 Å.

The lowest states of the two searches for KHgAs3S6, in the potential:
group  atoms  Å³/atom  meV/atom
P1        11    25.33       0.0
Cc        22    25.37       0.0
Cc        22    25.37       0.1
R3        11    24.70       0.2
P1        11    24.80       1.3
P1        11    25.72       1.7
P21       22    25.14       3.1
Cc        22    25.33       3.9
P1        22    25.34       3.9
P1        11    25.59       4.3
P1        22    25.38       4.8
P1        22    25.38       4.8

The lowest of them:
P1; a 5.443, b 7.366, c 7.939, α 64.3, β 76.7, γ 87.3
K 0.894 0.001 0.475
Hg 0.487 0.109 0.900
As 0.011 0.425 0.844
As 0.990 0.732 0.092
As 0.432 0.494 0.410
S 0.769 0.651 0.925
S 0.314 0.656 0.601
S 0.227 0.313 0.068
S 0.854 0.482 0.396
S 0.347 0.163 0.617
S 0.698 0.934 0.155
K has 8 S at 3.20–3.81 Å; Hg has 3 S at 2.39–2.59 Å; As has 3 S at 2.20–2.30 Å.

The lowest states of the two searches for RbHgAs3S6, in the potential:
group  atoms  Å³/atom  meV/atom
P1        22    24.45       0.0
P1        22    24.34       1.4
P1        22    24.37       1.4
P1        22    26.28       5.7
P1        22    26.25       6.9
P1        22    26.24       6.9
P1        22    25.53       7.0
Cc        22    25.56       7.2
Cc        22    25.57       7.2
P1        22    26.05       7.2
Cc        22    26.04       8.5
P1        22    25.89       9.9

The lowest of them:
P1; a 6.398, b 7.537, c 12.548, α 74.2, β 81.4, γ 67.6
Rb 0.204 0.394 0.927
Rb 0.736 0.535 0.586
Hg 0.053 0.702 0.299
Hg 0.622 0.209 0.172
As 0.558 0.058 0.481
As 0.075 0.111 0.351
As 0.934 0.010 0.700
As 0.424 0.971 0.802
As 0.002 0.877 0.990
As 0.615 0.668 0.162
S 0.692 0.301 0.397
S 0.564 0.952 0.322
S 0.111 0.801 0.456
S 0.298 0.793 0.720
S 0.180 0.232 0.473
S 0.898 0.154 0.845
S 0.624 0.947 0.035
S 0.415 0.241 0.677
S 0.798 0.767 0.777
S 0.997 0.520 0.183
S 0.606 0.504 0.037
S 0.093 0.002 0.108
Rb has 8 or 9 S at 3.27–3.86 Å; Hg has 2 or 3 S at 2.38–2.87 Å (uncounted ones from 2.92); As has 3 S at 2.19–2.40 Å.

The lowest states of the two searches for K2HgAs4S8, in the potential:
group  atoms  Å³/atom  meV/atom
P-1       15    25.27       0.0
P-1       15    25.26       0.0
P1        30    25.24       2.5
P1        30    25.23       2.5
P-1       15    24.94       4.8
P-1       15    24.93       4.8
P1        15    25.20       4.9
P1        15    25.21       4.9
P-1       30    25.28       5.7
P1        15    26.97       8.7
P1        15    25.44      11.8
P1        30    25.29      15.0

The lowest of them:
P-1; a 5.500, b 8.419, c 9.011, α 69.2, β 76.5, γ 87.3
K 2i 0.353 0.250 0.570
Hg 1d 0.500 0.000 0.000
As 2i 0.202 0.603 0.107
As 2i 0.957 0.179 0.267
S 2i 0.041 0.579 0.657
S 2i 0.223 0.799 0.225
S 2i 0.430 0.846 0.745
S 2i 0.142 0.303 0.997
K has 7 S at 3.18–3.54 Å; Hg has 2 S at 2.38 Å; As has 3 S at 2.17–2.37 Å.

The lowest states of the two searches for Rb2HgAs4S8, in the potential:
group  atoms  Å³/atom  meV/atom
P1        30    26.99       0.0
P1        15    27.46       2.2
P-1       15    26.02       3.2
P-1       15    26.02       3.2
P1        30    28.05       3.9
P1        15    26.93       4.9
P1        45    27.62       5.4
P1        15    26.41       5.4
P1        30    27.57       6.0
P1        15    27.33       6.5
P-1       15    25.68       7.4
P1        15    26.56      10.4

The lowest of them:
P1; a 7.745, b 10.132, c 11.352, α 100.0, β 106.6, γ 101.8
Rb 0.700 0.549 0.466
Rb 0.116 0.994 0.341
Rb 0.692 0.079 0.924
Rb 0.142 0.511 0.868
Hg 0.139 0.027 0.820
Hg 0.178 0.540 0.331
As 0.561 0.110 0.289
As 0.308 0.788 0.625
As 0.408 0.265 0.650
As 0.858 0.185 0.623
As 0.563 0.617 0.797
As 0.299 0.287 0.121
As 0.511 0.738 0.182
As 0.739 0.544 0.062
S 0.284 0.819 0.816
S 0.617 0.772 0.686
S 0.552 0.093 0.604
S 0.156 0.563 0.547
S 0.837 0.242 0.436
S 0.937 0.989 0.594
S 0.432 0.776 0.351
S 0.659 0.955 0.174
S 0.291 0.313 0.317
S 0.597 0.259 0.166
S 0.793 0.684 0.253
S 0.127 0.066 0.040
S 0.825 0.717 0.965
S 0.985 0.462 0.100
S 0.389 0.263 0.838
S 0.676 0.443 0.714
Rb has 6 to 8 S at 3.15–3.91 Å (uncounted ones from 3.85); Hg has 4 S at 2.48–2.69 Å; As has 3 S at 2.18–2.34 Å.

The lowest states of the two searches for KHgAsS5, in the potential:
group  atoms  Å³/atom  meV/atom
P21       16    25.59       0.0
P21       16    25.59       0.0
P1        32    25.48       9.4
P1        32    25.22      12.3
P1        16    24.84      13.7
P1        16    25.77      14.5
P1        16    25.03      14.7
P1         8    24.95      15.0
P1        32    25.51      15.5
P1        32    25.85      17.3
P1         8    26.84      17.4
P1        16    25.98      17.9

The lowest of them:
P21; a 6.400, b 10.006, c 6.530, α 90.0, β 101.7, γ 90.0
K 2a 0.664 0.623 0.089
Hg 2a 0.826 0.158 0.473
As 2a 0.694 0.821 0.615
S 2a 0.180 0.616 0.151
S 2a 0.402 0.827 0.739
S 2a 0.315 0.417 0.677
S 2a 0.924 0.920 0.874
S 2a 0.804 0.618 0.613
K has 10 S at 3.21–3.81 Å; Hg has 4 S at 2.47–2.69 Å; As has 4 S at 2.13–2.24 Å; S–S contacts of 2.07 Å.

The lowest states of the two searches for RbHgAsS5, in the potential:
group  atoms  Å³/atom  meV/atom
P21       16    26.77       0.0
P1         8    26.34       5.7
P-1       16    26.73      12.2
P-1       16    26.73      12.2
Pc        16    26.77      12.5
P1         8    26.16      12.8
P21       16    27.91      13.9
P21       16    27.90      13.9
P1        32    28.01      13.9
Cc        16    26.07      14.8
P-1       16    27.15      15.1
P1        16    26.21      15.3

The lowest of them:
P21; a 6.439, b 10.203, c 6.662, α 90.0, β 101.9, γ 90.0
Rb 2a 0.845 0.613 0.440
Hg 2a 0.669 0.148 0.013
As 2a 0.189 0.314 0.094
S 2a 0.674 0.095 0.647
S 2a 0.198 0.417 0.817
S 2a 0.108 0.824 0.797
S 2a 0.419 0.401 0.359
S 2a 0.295 0.115 0.087
Rb has 10 S at 3.27–3.78 Å; Hg has 4 S at 2.48–2.68 Å; As has 4 S at 2.13–2.24 Å; S–S contacts of 2.06 Å.

The lowest states of the two searches for KAgHgAs2S5, in the potential:
group  atoms  Å³/atom  meV/atom
P1        10    23.54       0.0
P1        10    23.53       0.0
P1        10    23.38       3.7
P1        10    23.38       3.7
P1        10    23.55       4.1
P1        30    23.48       5.2
P1        20    23.75       5.7
P1        20    23.65       5.7
P1        30    23.63       7.6
P1        20    23.33       7.9
P1        30    23.74       7.9
P1        20    23.27       8.5

The lowest of them:
P1; a 6.192, b 6.326, c 6.978, α 85.7, β 65.5, γ 71.5
K 0.439 0.830 0.571
Ag 0.800 0.226 0.359
Hg 0.273 0.550 0.081
As 0.058 0.384 0.677
As 0.702 0.898 0.968
S 0.006 0.932 0.050
S 0.938 0.753 0.620
S 0.648 0.591 0.128
S 0.421 0.337 0.706
S 0.213 0.249 0.339
K has 7 S at 3.11–3.36 Å; Ag has 4 S at 2.52–2.85 Å; Hg has 4 S at 2.51–2.70 Å; As has 3 S at 2.22–2.33 Å.

The lowest of them:
P21; a 6.925, b 7.235, c 10.003, α 90.0, β 107.0, γ 90.0
K 2a 0.802 0.194 0.715
Ag 2a 0.625 0.788 0.114
As 2a 0.799 0.735 0.513
As 2a 0.075 0.730 0.852
S 2a 0.543 0.592 0.577
S 2a 0.808 0.588 0.906
S 2a 0.315 0.575 0.003
S 2a 0.760 0.579 0.320
S 2a 0.585 0.736 0.762
S 2a 0.059 0.567 0.656
K has 8 S at 3.26–3.90 Å; Ag has 3 S at 2.48–2.61 Å; As has 3 S at 2.18–2.31 Å; S–S contacts of 2.06–2.08 Å.

The lowest states of the two searches for KAs3S5, in the potential:
group  atoms  Å³/atom  meV/atom
Cc        18    25.17       0.0
P1        18    25.10      12.0
P-1       36    24.53      15.1
P1        36    24.59      15.5
P-1       36    24.69      15.6
P-1       36    24.70      16.9
P1        36    24.56      17.4
P1        18    24.61      17.4
P1        18    24.88      17.5
P1        18    24.60      17.7
Cc        18    25.39      17.7
P1        18    25.37      17.8

The lowest of them:
P1; a 5.711, b 5.712, c 13.980, α 93.5, β 93.4, γ 94.3
K 0.062 0.336 0.682
K 0.335 0.061 0.182
As 0.641 0.222 0.409
As 0.431 0.763 0.500
As 0.873 0.610 0.264
As 0.763 0.431 0.000
As 0.610 0.873 0.764
As 0.222 0.641 0.909
S 0.503 0.613 0.296
S 0.613 0.503 0.796
S 0.302 0.859 0.650
S 0.858 0.301 0.150
S 0.556 0.421 0.547
S 0.796 0.953 0.506
S 0.003 0.375 0.382
S 0.953 0.796 0.006
S 0.375 0.003 0.882
S 0.421 0.555 0.047
K has 7 S at 3.16–3.51 Å; As has 3 S at 2.18–2.31 Å.

The lowest states of the two searches for RbAs3S5, in the potential:
group  atoms  Å³/atom  meV/atom
P1        18    24.71       0.0
P-1       18    24.47       0.6
P1         9    26.00       0.8
P1         9    25.99       0.8
Cc        18    25.19       1.1
Cc        18    25.19       1.1
P-1       18    26.73       1.3
P1         9    26.05       2.6
P1        18    25.80       4.0
P1         9    25.73       4.2
P1         9    26.20       5.0
P1        18    26.05       5.7

The lowest of them:
P1; a 5.694, b 8.241, c 10.276, α 99.0, β 94.0, γ 109.6
Rb 0.193 0.377 0.859
Rb 0.850 0.655 0.133
As 0.570 0.081 0.159
As 0.718 0.179 0.571
As 0.265 0.301 0.386
As 0.436 0.945 0.834
As 0.781 0.702 0.656
As 0.292 0.752 0.433
S 0.335 0.085 0.622
S 0.684 0.366 0.429
S 0.767 0.535 0.800
S 0.183 0.082 0.204
S 0.599 0.214 0.975
S 0.348 0.625 0.608
S 0.686 0.924 0.418
S 0.827 0.966 0.794
S 0.309 0.521 0.268
S 0.423 0.810 0.037
Rb has 8 S at 3.18–3.75 Å; As has 3 S at 2.15–2.51 Å.

The lowest states of the two searches for Rb3AgHgAs2S8, in the potential:
group  atoms  Å³/atom  meV/atom
C2        15    27.19       0.0
C2        15    27.17       0.0
C2        15    27.38       2.3
P1        15    27.62       4.9
P1        15    27.63       4.9
P1        15    27.80       5.1
P1        15    27.81       5.1
P1        30    27.61       5.7
P1        15    27.70       5.7
P1        15    27.70       5.7
C2        15    27.23       5.9
C2        15    27.23       5.9

The lowest of them:
C2; a 10.125, b 7.984, c 10.301, α 90.0, β 101.6, γ 90.0
Rb 4c 0.195 0.485 0.220
Rb 2b 0.000 0.994 0.500
Ag 2b 0.000 0.505 0.500
Hg 2a 0.000 0.892 0.000
As 4c 0.254 0.493 0.749
S 4c 0.086 0.663 0.725
S 4c 0.053 0.117 0.213
S 4c 0.260 0.339 0.929
S 4c 0.224 0.331 0.577
Rb has 8 S at 3.26–3.83 Å; Ag has 4 S at 2.63–2.64 Å; Hg has 4 S at 2.42–2.81 Å; As has 4 S at 2.15–2.22 Å.
